# Phonons of F1-1 in DFT: K2AgPb3AuO6

Calculated with VASP (r²SCAN+rVV10) and phonopy.

## The displacements

| Run | Atom | Displacement (Å) | Energy above the undisplaced cell (meV) | Restoring force over displacement (eV/Å²) | Electronic steps |
| --- | --- | --- | --- | --- | --- |
| 1 | O 1 | 0.0001 −0.0003 0.0200 | 4.06 | 14.724 | 40 |
| 2 | O 1 | −0.0171 0.0047 0.0092 | 3.67 | 12.646 | 12 |
| 3 | O 1 | 0.0054 −0.0192 −0.0000 | 1.83 | 6.588 | 14 |
| 4 | O 15 | 0.0001 −0.0003 0.0200 | 2.80 | 11.832 | 14 |
| 5 | O 15 | −0.0171 0.0047 0.0092 | 2.32 | 7.536 | 12 |
| 6 | O 15 | 0.0054 −0.0192 −0.0000 | 2.06 | 6.799 | 14 |
| 7 | O 29 | 0.0001 −0.0003 0.0200 | 2.11 | 6.603 | 14 |
| 8 | O 29 | −0.0171 0.0047 0.0092 | 2.01 | 8.276 | 13 |
| 9 | O 29 | 0.0054 −0.0192 −0.0000 | 2.76 | 8.405 | 12 |
| 10 | K 43 | 0.0001 −0.0003 0.0200 | 1.02 | 0.969 | 17 |
| 11 | K 43 | −0.0171 0.0047 0.0092 | 1.55 | 3.658 | 24 |
| 12 | K 43 | 0.0054 −0.0192 −0.0000 | 1.53 | 3.543 | 11 |
| 13 | K 50 | 0.0001 −0.0003 0.0200 | 1.11 | 1.475 | 11 |
| 14 | K 50 | −0.0171 0.0047 0.0092 | 1.64 | 4.087 | 15 |
| 15 | K 50 | 0.0054 −0.0192 −0.0000 | 2.05 | 6.160 | 23 |
| 16 | Ag 57 | 0.0001 −0.0003 0.0200 | 3.91 | 15.457 | 13 |
| 17 | Ag 57 | −0.0171 0.0047 0.0092 | 1.43 | 3.053 | 14 |
| 18 | Ag 57 | 0.0054 −0.0192 −0.0000 | 1.30 | 2.343 | 12 |
| 19 | Au 64 | 0.0001 −0.0003 0.0200 | 5.14 | 21.635 | 14 |
| 20 | Au 64 | −0.0171 0.0047 0.0092 | 5.04 | 21.084 | 11 |
| 21 | Au 64 | 0.0054 −0.0192 −0.0000 | 1.82 | 4.994 | 12 |
| 22 | Pb 71 | 0.0001 −0.0003 0.0200 | 3.03 | 10.499 | 14 |
| 23 | Pb 71 | −0.0171 0.0047 0.0092 | 2.39 | 7.424 | 14 |
| 24 | Pb 71 | 0.0054 −0.0192 −0.0000 | 1.80 | 4.852 | 14 |
| 25 | Pb 85 | 0.0001 −0.0003 0.0200 | 4.49 | 18.375 | 40 |
| 26 | Pb 85 | −0.0171 0.0047 0.0092 | 5.17 | 21.749 | 15 |
| 27 | Pb 85 | 0.0054 −0.0192 −0.0000 | 5.05 | 21.168 | 13 |
| 28 | O 1 | −0.0001 0.0003 −0.0200 | 3.54 | 15.069 | 40 |
| 29 | O 1 | 0.0171 −0.0047 −0.0092 | 3.20 | 13.425 | 13 |
| 30 | O 1 | −0.0054 0.0192 0.0000 | 2.40 | 6.337 | 11 |
| 31 | O 15 | −0.0001 0.0003 −0.0200 | 3.54 | 11.644 | 12 |
| 32 | O 15 | 0.0171 −0.0047 −0.0092 | 2.42 | 7.957 | 14 |
| 33 | O 15 | −0.0054 0.0192 0.0000 | 2.25 | 6.543 | 13 |
| 34 | O 29 | −0.0001 0.0003 −0.0200 | 2.18 | 6.643 | 12 |
| 35 | O 29 | 0.0171 −0.0047 −0.0092 | 2.95 | 8.367 | 14 |
| 36 | O 29 | −0.0054 0.0192 0.0000 | 2.23 | 8.464 | 11 |
| 37 | Pb 71 | −0.0001 0.0003 −0.0200 | 2.86 | 10.887 | 14 |
| 38 | Pb 71 | 0.0171 −0.0047 −0.0092 | 2.31 | 7.879 | 12 |
| 39 | Pb 71 | −0.0054 0.0192 0.0000 | 1.79 | 4.874 | 16 |
| 40 | K 43 | −0.0001 0.0003 −0.0200 | 1.02 | 0.960 | 13 |
| 41 | K 43 | 0.0171 −0.0047 −0.0092 | 1.55 | 3.643 | 14 |
| 42 | K 43 | −0.0054 0.0192 0.0000 | 1.53 | 3.540 | 14 |
| 43 | K 50 | −0.0001 0.0003 −0.0200 | 1.12 | 1.477 | 14 |
| 44 | K 50 | 0.0171 −0.0047 −0.0092 | 1.64 | 4.093 | 18 |
| 45 | K 50 | −0.0054 0.0192 0.0000 | 2.05 | 6.190 | 13 |
| 46 | Ag 57 | −0.0001 0.0003 −0.0200 | 3.91 | 15.437 | 14 |
| 47 | Ag 57 | 0.0171 −0.0047 −0.0092 | 1.43 | 3.054 | 14 |
| 48 | Ag 57 | −0.0054 0.0192 0.0000 | 1.30 | 2.346 | 22 |
| 49 | Au 64 | −0.0001 0.0003 −0.0200 | 5.14 | 21.629 | 16 |
| 50 | Au 64 | 0.0171 −0.0047 −0.0092 | 5.04 | 21.120 | 13 |
| 51 | Au 64 | −0.0054 0.0192 0.0000 | 1.82 | 4.979 | 14 |
| 52 | Pb 85 | −0.0001 0.0003 −0.0200 | 4.49 | 18.380 | 40 |
| 53 | Pb 85 | 0.0171 −0.0047 −0.0092 | 5.16 | 21.748 | 14 |
| 54 | Pb 85 | −0.0054 0.0192 0.0000 | 5.04 | 21.151 | 13 |

## The run that the report quotes

```
DAV:   8    -0.209901168261E+04    0.86256E-05   -0.33624E-04  1808   0.898E-02    0.295E-01
DAV:   9    -0.209901188979E+04   -0.20718E-03   -0.10364E-03  1928   0.129E-01    0.157E-01
DAV:  10    -0.209901171652E+04    0.17327E-03   -0.39361E-04  1864   0.122E-01    0.839E-02
DAV:  11    -0.209901169282E+04    0.23700E-04   -0.12043E-04  1712   0.279E-02    0.574E-02
DAV:  12    -0.209901169001E+04    0.28141E-05   -0.58512E-06   888   0.147E-02    0.428E-02
DAV:  13    -0.209901167086E+04    0.19153E-04   -0.34260E-05  1544   0.219E-02    0.172E-02
DAV:  14    -0.209901167060E+04    0.25154E-06   -0.20159E-05  1408   0.136E-02
   1 F= -.20990117E+04 E0= -.20990117E+04  d E =-.331283E-11
```

```
  FREE ENERGIE OF THE ION-ELECTRON SYSTEM (eV)
  ---------------------------------------------------
  free  energy   TOTEN  =     -2099.01167060 eV

  energy  without entropy=    -2099.01167060  energy(sigma->0) =    -2099.01167060
 POSITION                                       TOTAL-FORCE (eV/Angst)
 -----------------------------------------------------------------------------------
     -2.27999     -6.85972      7.72603         0.005265     -0.014611     -0.014032
     -7.63820     -3.71986     13.83845         0.004237     -0.014411     -0.015494
     -1.73372     -3.51664      1.61169         0.005576     -0.013404     -0.015278
     -1.13449     -0.37924      7.72947         0.005330     -0.014439     -0.015073
     -2.82626    -10.20280     13.84037         0.005358     -0.015724     -0.014628
     -8.23743     -6.85726      7.72067        -0.105190     -0.033486      0.174691
     -7.09193     -0.37677      7.72411         0.004835     -0.014085     -0.015121
     -5.31627     -3.16707     10.61162        -0.004845      0.014153      0.014595
      0.64118     -3.16953     10.61698        -0.004498      0.014596      0.014630
     -4.77000      0.17601      4.49728        -0.003221      0.015978      0.013347
     -0.50432     -9.65002     10.61354        -0.004703      0.014389      0.015972
     -5.86254     -6.51015     16.72596        -0.100984     -0.001826      0.188815
      0.04195     -6.30693      4.49920        -0.003332      0.013831      0.014526
     -6.46176     -9.64755     10.60818        -0.005426      0.014408      0.014213
     -2.32932     -6.89950     10.58901         0.007413     -0.004540      0.019353
     -7.68753     -3.75963     16.70142         0.002394     -0.002649      0.021815
     -1.78305     -3.55641      4.47467         0.013150     -0.001345      0.016788
     -1.18382     -0.41901     10.59245         0.007747     -0.002415      0.020542
     -2.92855    -10.03689      4.47123         0.008542     -0.004991      0.019311
     -8.28676     -6.89703     10.58364         0.007337     -0.003909      0.013598
     -7.14126     -0.41655     10.58709         0.008398     -0.003283      0.020087
     -5.26693     -3.12729      7.74865        -0.007184      0.005487     -0.017322
      0.69051     -3.12976      7.75401        -0.007412      0.004073     -0.018636
     -4.66771      0.01010     13.86643        -0.001875      0.006514     -0.021307
     -0.45499     -9.61024      7.75057        -0.008188      0.003198     -0.019922
     -5.81320     -6.47038     13.86298        -0.007959      0.003729     -0.023649
      0.09128     -6.26716      1.63623        -0.007120      0.002208     -0.020015
     -6.41243     -9.60778      7.74520        -0.013330      0.004264     -0.016365
     -5.34928     -7.21591      9.18904        -0.028990      0.007284      0.003702
      0.60816     -7.21837      9.19441        -0.024331      0.006882      0.003776
     -4.75005     -4.07851     15.30682        -0.022875      0.010804     -0.002813
     -4.20378     -0.73543      9.19249        -0.024102      0.007238      0.002451
     -9.56200      2.40443     15.30490        -0.024851      0.005963      0.001231
      0.00893    -10.35577      3.07663        -0.020314      0.007747     -0.001136
    -10.16123     -0.73297      9.18712        -0.023728      0.007669      0.001215
     -2.24697     -2.81088      9.14861         0.024851     -0.006497     -0.000423
     -7.60519      0.32898     15.26103         0.024867     -0.007176     -0.001768
      1.96575    -12.43122      3.03275         0.026085     -0.003816     -0.005729
      2.56497     -9.29382      9.15053         0.019879     -0.007131      0.000858
     -2.84620     -5.94828      3.03083         0.028368     -0.006758     -0.004490
     -8.20441     -2.80842      9.14325         0.024111     -0.008854     -0.001289
     -3.39247     -9.29136      9.14517         0.024364     -0.007124      0.000934
     -3.79813     -5.01340      9.16883         0.000011      0.000218     -0.000718
     -9.15634     -1.87353     15.28124         0.000244     -0.000470      0.000097
     -3.25186     -1.67031      3.05449        -0.000373     -0.001876      0.000462
      1.01382    -11.49634      9.17075         0.000060      0.000130     -0.000727
     -4.34440     -8.35648     15.28316        -0.002127      0.003405      0.002005
      1.56009     -8.15326      3.05641        -0.001925      0.003405      0.001967
     -8.61007      1.46955      9.16691         0.000383     -0.000531      0.000107
     -6.77685     -5.01216      9.16614         0.003131      0.007216      0.009208
     -0.81941     -5.01463      9.17151         0.000038      0.000144     -0.000338
     -6.17762     -1.87476     15.28393         0.000128     -0.001002      0.000124
     -5.63135      1.46832      9.16959        -0.000066     -0.000175     -0.000219
     -7.32312     -8.35525     15.28048         0.003075      0.006718      0.008733
     -1.41863     -8.15203      3.05373        -0.001391      0.000562      0.000539
     -0.27313     -1.67154      3.05717         0.000085     -0.001163      0.000222
      0.00000      0.00000      0.00000        -0.000926     -0.003164     -0.001408
     -1.69177     -9.82357      6.11090         0.000106     -0.000179     -0.000075
     -7.04998     -6.68371     12.22331         0.002160     -0.000630      0.002616
     -6.50371     -3.34062      6.10898        -0.001536     -0.003793     -0.000892
     -0.54627     -3.34308      6.11434        -0.001004      0.001022     -0.001308
     -5.90448     -0.20322     12.22676        -0.000410     -0.000051     -0.000830
     -1.09254     -6.68617     12.22868         0.000896      0.000755      0.000235
     -7.07637     -6.58120      6.12725         0.216381      0.075109     -0.432430
     -1.11902     -6.58333      6.11262         0.000241     -0.000098     -0.000946
     -6.47723     -3.44346     12.22504        -0.000594     -0.000231      0.001280
     -5.93096     -0.10038      6.11070        -0.000556     -0.000111      0.000233
      0.02648     -0.10284      6.11606        -0.000525     -0.000096      0.000410
     -1.66529     -9.92641     12.22695         0.000513     -0.000456      0.000379
     -0.51979     -3.44593     12.23040        -0.000957      0.000011      0.000817
     -3.17452     -1.78093     10.97429         0.000793     -0.000531     -0.007654
     -8.58570      1.56461      4.85459         0.002234      0.000523     -0.006595
      1.03819    -11.40128      4.85843         0.000152     -0.000218     -0.002850
      1.63742     -8.26388     10.97621         0.005965      0.002296     -0.012624
     -3.77375     -4.91833      4.85651        -0.016654     -0.010661     -0.005242
     -9.13197     -1.77847     10.96893         0.001208     -0.000025     -0.006031
     -4.32002     -8.26142     10.97085         0.002846     -0.000274     -0.005725
     -4.42173     -8.24586      7.36336         0.001547      0.001868     -0.000070
      1.53571     -8.24832      7.36872        -0.000764      0.000070      0.006973
     -3.82250     -5.10846     13.48114        -0.003983     -0.000480      0.009845
     -3.27623     -1.76537      7.36680        -0.002922     -0.000773      0.005617
     -8.63445      1.37449     13.47922        -0.002586     -0.000389      0.006956
      0.98944    -11.59140     13.48306        -0.020825     -0.010626      0.007061
     -9.23367     -1.76291      7.36144        -0.001425      0.000487      0.006134
     -7.34960     -8.25241      9.16442         0.010979     -0.022358      0.031541
     -1.39215     -8.25487      9.16979        -0.000776      0.000223     -0.001422
     -6.75037     -5.11501     15.28220         0.010750     -0.021664      0.031427
     -6.20410     -1.77192      9.16787         0.001041     -0.000172     -0.001125
     -0.24666     -1.77438      9.17323         0.000616     -0.000486     -0.001228
     -5.65783      1.57116      3.05353        -0.003387      0.000419      0.001751
     -0.84588     -4.91178      3.05545        -0.003519      0.000157      0.001760
 -----------------------------------------------------------------------------------
    total drift:                               -0.001882     -0.000231      0.000173
```

## Frequencies at the wave vectors that the supercell holds, in THz

(0.143, −0.429, 0.286): 0.79 1.12 1.29 1.33 1.69 1.79 2.00 2.11 2.21 2.42 2.50 2.82 3.14 3.38 3.49 3.78 4.28 4.34 4.84 6.14 6.47 6.77 7.28 7.99 9.13 9.44 9.65 10.35 10.67 11.15 11.72 11.84 11.97 12.38 13.45 14.46 15.04 17.36 17.47

(−0.429, 0.286, 0.143): 0.86 1.19 1.38 1.51 1.68 1.80 1.87 2.18 2.35 2.46 2.64 2.87 2.95 3.20 3.76 4.16 4.64 4.87 5.11 5.70 5.94 6.22 7.29 7.86 9.19 9.34 9.60 10.16 11.04 11.23 11.33 11.97 12.51 12.81 13.42 14.56 15.08 17.25 17.40

(0.286, 0.143, −0.429): 1.17 1.28 1.47 1.61 1.62 1.78 2.03 2.08 2.20 2.28 2.35 2.93 3.08 3.22 3.67 3.99 4.05 4.25 4.92 5.42 6.34 6.35 8.19 8.39 8.80 9.16 10.05 10.17 10.87 11.08 11.21 11.54 12.49 12.55 13.34 14.85 15.11 17.32 17.55

Further known sources of error: the electrons' incomplete convergence.
